# A search under pressure: KLuBr4

DFT here is VASP in r²SCAN+rVV10.

S117 at 1.5 GPa, as DFT relaxed it:
Cmce; a 8.746, b 18.676, c 8.435, α 90.0, β 90.0, γ 90.0
K 8e 0.250 0.688 0.250
Lu 8f 0.500 0.589 0.666
Br 8f 0.000 0.727 0.945
Br 16g 0.689 0.905 0.434
Br 8f 0.000 0.943 0.675
K has 8 Br at 3.17–3.45 Å; Lu has 7 Br at 2.73–2.93 Å.

VASP's OSZICAR for S117 at 1.5 GPa, and the stress from its OUTCAR, to which the script adds a correction for the finite basis (the Pulay stress):
       N       E                     dE             d eps       ncg     rms          rms(c)
DAV:   1    -0.439629404015E+03   -0.43963E+03   -0.47482E+00  3360   0.972E+00    0.169E+00
DAV:   2    -0.439623359630E+03    0.60444E-02   -0.70707E-01  4200   0.514E+00    0.119E+00
DAV:   3    -0.439617259290E+03    0.61003E-02   -0.10472E-01  4005   0.112E+00    0.731E-01
DAV:   4    -0.439614652891E+03    0.26064E-02   -0.42218E-02  4380   0.783E-01    0.213E-01
DAV:   5    -0.439615516971E+03   -0.86408E-03   -0.13536E-02  3660   0.333E-01    0.147E-01
DAV:   6    -0.439615623036E+03   -0.10606E-03   -0.17750E-03  4305   0.158E-01    0.631E-02
DAV:   7    -0.439615723554E+03   -0.10052E-03   -0.26357E-04  3765   0.566E-02    0.371E-02
DAV:   8    -0.439615660301E+03    0.63253E-04   -0.11770E-04  4065   0.388E-02    0.913E-03
DAV:   9    -0.439615675799E+03   -0.15497E-04   -0.44676E-05  2895   0.175E-02    0.631E-03
DAV:  10    -0.439615672701E+03    0.30978E-05   -0.44334E-06  1995   0.119E-02
   1 F= -.43961567E+03 E0= -.43961567E+03  d E =-.305914E-28
  in kB      14.45360    14.54057    14.56446     0.00000    -0.00000     0.00000
  external pressure =       14.52 kB  Pullay stress =        0.00 kB

S5 at 1.5 GPa, as DFT relaxed it:
P-1; a 6.603, b 7.244, c 9.027, α 97.8, β 103.4, γ 115.0
K 2i 0.233 0.387 0.132
Lu 2i 0.158 0.893 0.370
Br 2i 0.082 0.882 0.661
Br 2i 0.211 0.478 0.792
Br 2i 0.279 0.946 0.112
Br 2i 0.440 0.716 0.470
K has 7 Br at 3.19–3.63 Å; Lu has 6 Br at 2.65–2.81 Å.

VASP's OSZICAR for S5 at 1.5 GPa, and the stress from its OUTCAR, to which the script adds a correction for the finite basis (the Pulay stress):
       N       E                     dE             d eps       ncg     rms          rms(c)
DAV:   1    -0.219947585762E+03   -0.21995E+03   -0.24699E+00  5496   0.124E+01    0.145E+00
DAV:   2    -0.219940564691E+03    0.70211E-02   -0.31388E-01  7184   0.608E+00    0.783E-01
DAV:   3    -0.219941083870E+03   -0.51918E-03   -0.55358E-02  6560   0.117E+00    0.373E-01
DAV:   4    -0.219942432663E+03   -0.13488E-02   -0.80479E-03  7096   0.736E-01    0.151E-01
DAV:   5    -0.219943002879E+03   -0.57022E-03   -0.17745E-03  7048   0.449E-01    0.789E-02
DAV:   6    -0.219943062031E+03   -0.59152E-04   -0.47986E-04  6176   0.210E-01    0.272E-02
DAV:   7    -0.219943195919E+03   -0.13389E-03   -0.20024E-04  5800   0.635E-02    0.864E-03
DAV:   8    -0.219943187059E+03    0.88594E-05   -0.20697E-05  5024   0.210E-02    0.433E-03
DAV:   9    -0.219943193943E+03   -0.68840E-05   -0.16552E-06  3144   0.105E-02    0.174E-03
DAV:  10    -0.219943197634E+03   -0.36904E-05   -0.11263E-06  2848   0.705E-03    0.920E-04
DAV:  11    -0.219943198360E+03   -0.72610E-06   -0.56493E-07  2720   0.725E-03
   1 F= -.21994320E+03 E0= -.21994320E+03  d E =-.143806E-55
  in kB      14.67061    14.51568    14.59984    -0.03998     0.04470     0.00265
  external pressure =       14.60 kB  Pullay stress =        0.00 kB

S3 at 1.5 GPa, as DFT relaxed it:
P21/c; a 17.066, b 6.596, c 13.172, α 90.0, β 96.3, γ 90.0
K 4e 0.432 0.737 0.411
K 4e 0.939 0.031 0.656
Lu 4e 0.317 0.362 0.611
Lu 4e 0.814 0.366 0.850
Br 4e 0.172 0.202 0.530
Br 4e 0.767 0.027 0.738
Br 4e 0.735 0.309 0.504
Br 4e 0.396 0.205 0.466
Br 4e 0.893 0.520 0.705
Br 4e 0.446 0.552 0.690
Br 4e 0.054 0.711 0.557
Br 4e 0.670 0.526 0.770
K has 7 Br at 3.19–3.65 Å; Lu has 6 Br at 2.65–2.80 Å.

VASP's OSZICAR for S3 at 1.5 GPa, and the stress from its OUTCAR, to which the script adds a correction for the finite basis (the Pulay stress):
       N       E                     dE             d eps       ncg     rms          rms(c)
DAV:   1    -0.879677647332E+03   -0.87968E+03   -0.85798E+00  8448   0.942E+00    0.189E+00
DAV:   2    -0.879711844168E+03   -0.34197E-01   -0.91939E-01 11568   0.644E+00    0.224E+00
DAV:   3    -0.879753990685E+03   -0.42147E-01   -0.43471E-01 11832   0.161E+00    0.181E+00
DAV:   4    -0.879754430739E+03   -0.44005E-03   -0.52075E-02 12552   0.958E-01    0.748E-01
DAV:   5    -0.879761959766E+03   -0.75290E-02   -0.33194E-02 11424   0.478E-01    0.278E-01
DAV:   6    -0.879761393902E+03    0.56586E-03   -0.64010E-03 10752   0.759E-01    0.138E-01
DAV:   7    -0.879761625270E+03   -0.23137E-03   -0.33602E-03 11100   0.216E-01    0.721E-02
DAV:   8    -0.879762102566E+03   -0.47730E-03   -0.77222E-04 11748   0.137E-01    0.389E-02
DAV:   9    -0.879762144648E+03   -0.42083E-04   -0.19732E-04 10536   0.718E-02    0.167E-02
DAV:  10    -0.879762186221E+03   -0.41572E-04   -0.13052E-04  6684   0.335E-02    0.124E-02
DAV:  11    -0.879762194228E+03   -0.80067E-05   -0.37485E-06  5052   0.193E-02
   1 F= -.87976219E+03 E0= -.87976219E+03  d E =-.119076E-48
  in kB      14.47492    14.51863    14.47978     0.00000     0.00000     0.03013
  external pressure =       14.49 kB  Pullay stress =        0.00 kB

LuBr3 at 1.5 GPa, as DFT relaxed it:
R-3; a 6.758, b 6.758, c 18.282, α 90.0, β 90.0, γ 120.0
Lu 6c 0.667 0.333 0.167
Br 18f 0.995 0.327 0.252
Lu has 6 Br at 2.73 Å.

VASP's OSZICAR for LuBr3 at 1.5 GPa, and the stress from its OUTCAR, to which the script adds a correction for the finite basis (the Pulay stress):
       N       E                     dE             d eps       ncg     rms          rms(c)
DAV:   1    -0.169490113161E+03   -0.16949E+03   -0.17505E+00  6348   0.126E+01    0.115E+00
DAV:   2    -0.169472160397E+03    0.17953E-01   -0.17309E-01  7608   0.533E+00    0.432E-01
DAV:   3    -0.169473264598E+03   -0.11042E-02   -0.39110E-02  7468   0.155E+00    0.196E-01
DAV:   4    -0.169474553164E+03   -0.12886E-02   -0.53050E-03  7656   0.729E-01    0.117E-01
DAV:   5    -0.169475469525E+03   -0.91636E-03   -0.10107E-03  6948   0.241E-01    0.260E-02
DAV:   6    -0.169475383942E+03    0.85582E-04   -0.12010E-04  7368   0.119E-01    0.913E-03
DAV:   7    -0.169475421933E+03   -0.37991E-04   -0.17135E-05  6116   0.201E-02    0.247E-03
DAV:   8    -0.169475423446E+03   -0.15123E-05   -0.19589E-06  4048   0.158E-02
   1 F= -.16947542E+03 E0= -.16947542E+03  d E =-.307193E-11
  in kB      14.29585    14.29585    14.36351     0.00000     0.00000     0.00000
  external pressure =       14.32 kB  Pullay stress =        0.00 kB

K2LuBr5 at 1.5 GPa, as DFT relaxed it:
Pnma; a 12.671, b 8.802, c 8.083, α 90.0, β 90.0, γ 90.0
K 8d 0.671 0.491 0.074
Lu 4c 0.993 0.750 0.079
Br 4c 0.813 0.750 0.888
Br 8d 0.931 0.454 0.175
Br 4c 0.993 0.750 0.430
Br 4c 0.706 0.750 0.350
K has 9 Br at 3.19–3.67 Å; Lu has 7 Br at 2.76–2.89 Å.

VASP's OSZICAR for K2LuBr5 at 1.5 GPa, and the stress from its OUTCAR, to which the script adds a correction for the finite basis (the Pulay stress):
       N       E                     dE             d eps       ncg     rms          rms(c)
DAV:   1    -0.541434876914E+03   -0.54143E+03   -0.59898E+00  3645   0.932E+00    0.217E+00
DAV:   2    -0.541446136139E+03   -0.11259E-01   -0.62209E-01  4995   0.486E+00    0.130E+00
DAV:   3    -0.541452553405E+03   -0.64173E-02   -0.93010E-02  4575   0.895E-01    0.558E-01
DAV:   4    -0.541457032480E+03   -0.44791E-02   -0.17427E-02  5115   0.409E-01    0.283E-01
DAV:   5    -0.541457357262E+03   -0.32478E-03   -0.19728E-03  4275   0.130E-01    0.142E-01
DAV:   6    -0.541458256904E+03   -0.89964E-03   -0.59608E-04  5265   0.886E-02    0.208E-02
DAV:   7    -0.541458241709E+03    0.15195E-04   -0.74466E-05  3495   0.374E-02    0.151E-02
DAV:   8    -0.541458275281E+03   -0.33572E-04   -0.13133E-05  2520   0.218E-02    0.291E-03
DAV:   9    -0.541458274248E+03    0.10332E-05   -0.62980E-06  2190   0.144E-02
   1 F= -.54145827E+03 E0= -.54145827E+03  d E =-.682058E-58
  in kB      14.26907    14.72627    14.52560     0.00000    -0.00000     0.00000
  external pressure =       14.51 kB  Pullay stress =        0.00 kB
